# A search for the full decomposition for S1: Sc3Si2As3F32

Its self-consistent runs, the preliminary ones and those for corrections included. Energies and band edges depend on the cutoff and k-points, and different programs and functionals share no zero
| Program | Functional | Cutoff (eV) | Cell | Å³/atom | k-points | Energy (eV) | Pressure (GPa) | Largest force (eV/Å) |
| --- | --- | --- | --- | --- | --- | --- | --- | --- |
| VASP | r2scan+rvv10 (spin) | 500 | As2F10 | 16.792 | 6 | −83.16426 |  | 0.0935 |
| VASP | r2scan+rvv10 | 600 | As2F10 | 13.694 | 6 | −83.36830 | 0.093 | 0.0304 |
| VASP | r2scan+rvv10 | 600 | As2F10 | 13.747 | 6 | −83.36720 | 0.001 | 0.0023 |
| VASP | r2scan+rvv10 | 600 | As2F10 | 13.747 | 18 | −83.36699 | −0.058 | 0.0023 |
| VASP | r2scan+rvv10 (spin) | 500 | Sc2F6 | 16.344 | 10 | −78.19712 |  | 0.0043 |
| VASP | r2scan+rvv10 | 600 | Sc2F6 | 14.097 | 6 | −78.24204 | 0.224 | 0.0119 |
| VASP | r2scan+rvv10 | 600 | Sc2F6 | 14.116 | 6 | −78.24326 | −0.004 | 0.0006 |
| VASP | r2scan+rvv10 | 600 | Sc2F6 | 14.116 | 32 | −78.24272 | 0.027 | 0.0007 |
| VASP | r2scan+rvv10 (spin) | 500 | Si1F4 | 17.475 | 8 | −36.79528 |  | 0.0254 |
| VASP | r2scan+rvv10 | 600 | Si1F4 | 14.416 | 7 | −36.85606 | 0.001 | 0.0049 |
| VASP | r2scan+rvv10 | 600 | Si1F4 | 14.459 | 8 | −36.85616 | −0.000 | 0.0004 |
| VASP | r2scan+rvv10 | 600 | Si1F4 | 14.459 | 20 | −36.85610 | −0.087 | 0.0003 |
| VASP | r2scan+rvv10 (spin) | 500 | Sc1As1 | 20.596 | 10 | −31.08102 |  | 0.0000 |
| VASP | r2scan+rvv10 | 600 | Sc1As1 | 20.294 | 22 | −31.10764 | 0.114 | 0.0000 |
| VASP | r2scan+rvv10 (spin) | 500 | Sc1As1 | 20.294 | 45 | −31.09228 |  | 0.0000 |
| VASP | r2scan+rvv10 | 500 | Sc1As1 | 20.294 | 45 | −31.09228 |  | 0.0000 |
| VASP | r2scan+rvv10 | 600 | Sc1As1 | 20.294 | 104 | −31.10505 | 0.044 | 0.0000 |
